# Searches of neighbouring compositions: Al5Bi2Cl21

DFT here is VASP in r²SCAN+rVV10. “The potential” is a learned interatomic potential.

AlBi4Cl15, as DFT relaxed it:
P1; a 10.836, b 11.422, c 11.437, α 101.3, β 114.8, γ 111.6
Al 0.545 0.177 0.932
Al 0.055 0.424 0.268
Bi 0.363 0.155 0.548
Bi 0.828 0.022 0.870
Bi 0.160 0.932 0.137
Bi 0.593 0.897 0.461
Bi 0.007 0.704 0.738
Bi 0.438 0.670 0.062
Bi 0.770 0.579 0.329
Bi 0.237 0.445 0.652
Cl 0.501 0.936 0.637
Cl 0.677 0.296 0.860
Cl 0.113 0.161 0.515
Cl 0.487 0.440 0.687
Cl 0.874 0.116 0.679
Cl 0.305 0.054 0.753
Cl 0.297 0.731 0.220
Cl 0.537 0.088 0.413
Cl 0.911 0.956 0.098
Cl 0.305 0.216 0.329
Cl 0.668 0.919 0.254
Cl 0.146 0.894 0.362
Cl 0.062 0.512 0.787
Cl 0.303 0.869 0.982
Cl 0.712 0.777 0.696
Cl 0.105 0.040 0.934
Cl 0.454 0.707 0.837
Cl 0.932 0.682 0.946
Cl 0.924 0.305 0.341
Cl 0.099 0.665 0.563
Cl 0.495 0.562 0.266
Cl 0.888 0.824 0.504
Cl 0.295 0.547 0.447
Cl 0.726 0.486 0.521
Cl 0.648 0.056 0.001
Cl 0.952 0.545 0.199
Cl 0.295 0.386 0.871
Cl 0.688 0.645 0.102
Cl 0.061 0.318 0.094
Cl 0.539 0.283 0.106
Al has 4 Cl at 2.14–2.16 Å; Bi has 5 to 7 Cl at 2.55–3.10 Å.

The relaxation of AlBi4Cl15 on the coarser k-mesh, printed by the script:
step   energy/eV  volume/Å³  force/(eV/Å)  pressure/GPa  cycles
   1  -700.99669    1097.97        0.5555         1.023       9
   2  -700.99694   1076.142        0.5641          1.36      10
   3   -701.2196   1085.468        0.2126          0.37      12
   4  -701.24818   1090.276        0.1336         0.026      11
   5  -701.26601   1086.967         0.169         0.034      11
   6  -701.27359   1085.298        0.1033         0.073      11
   7  -701.28078   1086.169        0.0793         0.087      12
   8  -701.28406   1087.897        0.1864         0.154      10
   9  -701.28937   1089.347        0.0547         0.042      13
  10  -701.29028   1087.362        0.0873          0.09      10
  11  -701.29365   1087.525        0.0282         0.084      11

VASP's OSZICAR for AlBi4Cl15, on the final 3×3×3 k-mesh:
       N       E                     dE             d eps       ncg     rms          rms(c)
DAV:   1    -0.701327301156E+03   -0.70133E+03   -0.61503E+00  7240   0.114E+01    0.385E+00
DAV:   2    -0.701299388317E+03    0.27913E-01   -0.69143E-01  9800   0.359E+00    0.323E+00
DAV:   3    -0.701291507368E+03    0.78809E-02   -0.11447E-01  9760   0.112E+00    0.123E+00
DAV:   4    -0.701294110529E+03   -0.26032E-02   -0.32828E-02  9040   0.708E-01    0.482E-01
DAV:   5    -0.701294157352E+03   -0.46822E-04   -0.27774E-03  9352   0.189E-01    0.218E-01
DAV:   6    -0.701294117003E+03    0.40349E-04   -0.50338E-04  9184   0.105E-01    0.114E-01
DAV:   7    -0.701294189967E+03   -0.72965E-04   -0.30197E-04  6976   0.457E-02    0.392E-02
DAV:   8    -0.701294169139E+03    0.20828E-04   -0.29608E-05  4752   0.343E-02    0.324E-02
DAV:   9    -0.701294181423E+03   -0.12284E-04   -0.33288E-05  5064   0.252E-02    0.161E-02
DAV:  10    -0.701294184182E+03   -0.27589E-05   -0.84809E-06  3976   0.192E-02
   1 F= -.70129418E+03 E0= -.70129418E+03  d E =-.678520E-28

Al, as DFT relaxed it:
Fm-3m; a 3.976, b 3.976, c 3.976, α 90.0, β 90.0, γ 90.0
Al 4a 0.000 0.000 0.000
Al has 12 neighbours at 2.81 Å.

The relaxation of Al on the coarser k-mesh, printed by the script:
step  energy/eV  volume/Å³  force/(eV/Å)  pressure/GPa  cycles
   1   -6.65716      15.92             0        -1.198       8
   2   -6.65804     15.712             0         0.043       8

VASP's OSZICAR for Al, on the final 14×14×14 k-mesh:
       N       E                     dE             d eps       ncg     rms          rms(c)
DAV:   1    -0.666797139243E+01   -0.66680E+01   -0.21245E-01  6272   0.112E+00    0.170E+00
DAV:   2    -0.666848075630E+01   -0.50936E-03   -0.32603E-04  5760   0.739E-02    0.112E+00
DAV:   3    -0.666880658288E+01   -0.32583E-03   -0.14007E-04  5920   0.380E-02    0.122E-01
DAV:   4    -0.666878195014E+01    0.24633E-04   -0.93949E-07  3520   0.297E-03    0.248E-02
DAV:   5    -0.666877769966E+01    0.42505E-05   -0.28330E-07  5888   0.126E-03    0.680E-03
DAV:   6    -0.666877617913E+01    0.15205E-05   -0.37359E-09  2768   0.187E-04    0.118E-03
DAV:   7    -0.666877595399E+01    0.22513E-06   -0.19498E-10  2576   0.584E-05
   1 F= -.66687760E+01 E0= -.66677903E+01  d E =-.197132E-02

AlCl4, as DFT relaxed it:
C2/m; a 5.924, b 10.233, c 8.884, α 90.0, β 100.4, γ 90.0
Al 4g 0.500 0.667 0.000
Cl 4i 0.897 0.000 0.150
Cl 8j 0.361 0.821 0.152
Cl 4i 0.661 0.000 0.483
Al has 6 Cl at 2.32 Å; Cl–Cl contacts of 1.99 Å.

The relaxation of AlCl4 on the coarser k-mesh, printed by the script:
step  energy/eV  volume/Å³  force/(eV/Å)  pressure/GPa  cycles
   1  -73.97125    293.432        0.2413        -0.713      10
   2  -73.98977    287.578        0.2501        -0.619      11
   3  -74.01072    279.891        0.2615        -0.463      11
   4  -74.02711    271.887        0.2713        -0.232      11
   5  -74.03564    263.444        0.1087         0.191      11
   6  -74.03719    264.775        0.2142         0.054      11
   7  -74.03675    267.318        0.1829         0.083      11
   8  -74.03917    265.355        0.0241         0.057      10
   9  -74.03936    264.906        0.0045         0.072       9

VASP's OSZICAR for AlCl4, on the final 5×5×3 k-mesh:
       N       E                     dE             d eps       ncg     rms          rms(c)
DAV:   1    -0.740437386885E+02   -0.74044E+02   -0.18880E+00  2360   0.776E+00    0.281E+00
DAV:   2    -0.740400178222E+02    0.37209E-02   -0.65516E-02  3120   0.116E+00    0.194E+00
DAV:   3    -0.740397560906E+02    0.26173E-03   -0.14253E-02  2936   0.575E-01    0.518E-01
DAV:   4    -0.740394850617E+02    0.27103E-03   -0.14924E-03  3048   0.196E-01    0.170E-01
DAV:   5    -0.740394812591E+02    0.38026E-05   -0.39034E-04  3016   0.774E-02    0.109E-01
DAV:   6    -0.740394594126E+02    0.21847E-04   -0.47348E-05  2968   0.310E-02    0.211E-02
DAV:   7    -0.740394604194E+02   -0.10068E-05   -0.80411E-06  2624   0.123E-02
   1 F= -.74039460E+02 E0= -.74039460E+02  d E =-.139294E-17

BiCl4, as DFT relaxed it:
C2/m; a 10.695, b 8.584, c 7.160, α 90.0, β 120.0, γ 90.0
Bi 4i 0.212 0.500 0.014
Cl 4i 0.044 0.500 0.282
Cl 8j 0.710 0.694 0.191
Cl 4i 0.550 0.500 0.411
Bi has 5 Cl at 2.49–2.93 Å; Cl–Cl contacts of 2.02 Å.

The relaxation of BiCl4 on the coarser k-mesh, printed by the script:
step   energy/eV  volume/Å³  force/(eV/Å)  pressure/GPa  cycles
   1  -170.59563    400.902        0.1755        -0.441      10
   2  -170.62059    392.912        0.1648        -0.382      12
   3  -170.65574    382.546        0.1457        -0.306      13
   4  -170.69064     372.32        0.1185        -0.195      12
   5  -170.72426    362.235        0.0828        -0.053      12
   6  -170.75512    352.188        0.1068         0.125      12
   7  -170.78084    342.228        0.1505         0.352      11
   8  -170.79883    332.387        0.1983         0.601      11
   9  -170.81353    323.126        0.2353          0.81      11
  10  -170.82698    317.157        0.2893         0.859      11
  11  -170.84673     312.39        0.2683         0.707      11
  12  -170.86673     308.57        0.2177         0.551      11
  13  -170.88664    305.599        0.2167         0.091      12
  14  -170.90572    302.602        0.2841        -0.244      11
  15  -170.92675    301.583        0.3376        -0.604      11
  16   -170.9506     301.22        0.3968        -0.864      11
  17  -170.97792        305        0.4252        -1.209      12
  18  -170.99448     303.36        0.4427        -1.048      11
  19  -171.02207    309.516        0.2606        -0.761      11
  20  -171.06414    313.031        0.4134        -0.904      13
  21  -171.12982    308.817        0.3612         -1.38      11
  22  -171.20579    302.276        0.3516        -1.279      12
  23  -171.26925    293.614        0.3922        -0.981      10
  24  -171.28373    285.154        0.4426        -0.511      11
  25  -171.32409    282.201         0.505        -0.223      11
  26  -171.33896    283.848         0.297        -0.195      10
  27   -171.3498    283.925        0.0954        -0.111      11
  28  -171.35291    283.999        0.0794         0.065      12
  29  -171.35461    284.147        0.0112         0.055      10
  30  -171.35483    284.564         0.017         0.042      10

VASP's OSZICAR for BiCl4, on the final 4×4×4 k-mesh:
       N       E                     dE             d eps       ncg     rms          rms(c)
DAV:   1    -0.171358186526E+03   -0.17136E+03   -0.18568E+00  3864   0.137E+01    0.207E+00
DAV:   2    -0.171355036372E+03    0.31502E-02   -0.86975E-02  4824   0.291E+00    0.127E+00
DAV:   3    -0.171356488655E+03   -0.14523E-02   -0.15775E-02  4760   0.117E+00    0.257E-01
DAV:   4    -0.171356350809E+03    0.13785E-03   -0.19371E-03  4640   0.401E-01    0.116E-01
DAV:   5    -0.171356371031E+03   -0.20222E-04   -0.28639E-04  3840   0.743E-02    0.339E-02
DAV:   6    -0.171356373146E+03   -0.21147E-05   -0.26225E-05  3880   0.328E-02
   1 F= -.17135637E+03 E0= -.17135637E+03  d E =-.194016E-41

The lowest states of the two searches for BiCl3, in the potential:
group  atoms  Å³/atom  meV/atom
Pnma      16    26.61       0.0
Pnma      16    26.60       0.0
P21/c     16    26.62       1.3
P21/c     16    26.62       1.3
P21        8    26.52       1.3
P21        8    26.51       1.3
P21       24    26.57       1.4
P21/c     32    26.63       1.6
P21       32    26.54       1.7
P21       32    26.56       1.8
P21/c     16    26.61       1.9
P21/c     16    26.62       1.9

The lowest of them:
Pnma; a 7.605, b 9.008, c 6.215, α 90.0, β 90.0, γ 90.0
Bi 4c 0.450 0.750 0.522
Cl 8d 0.678 0.563 0.643
Cl 4c 0.553 0.750 0.144
Bi has 3 Cl at 2.48–2.53 Å.

The lowest states of the two searches for AlCl3, in the potential:
group  atoms  Å³/atom  meV/atom
P-31c     16    21.85       0.0
P-31c     16    21.85       0.0
R-3        8    21.88       0.0
R-3        8    21.88       0.0
P1        24    21.86       0.1
C2/m       8    21.86       0.2
C2/m       8    21.86       0.2
P-1       24    21.88       0.3
P1        24    21.88       0.3
C2        16    21.91       0.4
C2        16    21.89       0.4
P312      24    21.92       0.6

The lowest of them:
P-31c; a 5.897, b 5.897, c 11.607, α 90.0, β 90.0, γ 120.0
Al 2a 0.000 0.000 0.250
Al 2c 0.333 0.667 0.250
Cl 12i 0.666 0.976 0.137
Al has 6 Cl at 2.31 Å.

The lowest states of the two searches for Al3Bi4Cl21, in the potential:
group  atoms  Å³/atom  meV/atom
P-1       56    25.68       0.0
R-3       56    27.14       4.6
P-1       56    26.42       4.7
P-1       56    26.18       4.9
P1        56    26.32       4.9
P1        56    26.31       4.9
P1        56    26.80       5.1
P1        56    26.51       5.1
P1        56    26.56       5.2
P1        56    26.50       5.5
P1        56    26.51       5.7
P-1       56    26.59       5.8

The lowest of them:
P-1; a 11.036, b 11.759, c 12.579, α 72.4, β 67.6, γ 84.3
Al 2i 0.803 0.324 0.902
Al 2i 0.470 0.852 0.526
Al 2i 0.953 0.534 0.635
Bi 2i 0.029 0.143 0.340
Bi 2i 0.259 0.001 0.075
Bi 2i 0.578 0.747 0.249
Bi 2i 0.687 0.402 0.199
Cl 2i 0.279 0.844 0.687
Cl 2i 0.107 0.275 0.448
Cl 2i 0.153 0.869 0.998
Cl 2i 0.993 0.340 0.736
Cl 2i 0.333 0.151 0.638
Cl 2i 0.997 0.996 0.790
Cl 2i 0.755 0.509 0.799
Cl 2i 0.578 0.964 0.585
Cl 2i 0.589 0.593 0.103
Cl 2i 0.475 0.010 0.872
Cl 2i 0.751 0.797 0.831
Cl 2i 0.395 0.684 0.932
Cl 2i 0.188 0.182 0.921
Cl 2i 0.059 0.611 0.724
Cl 2i 0.094 0.605 0.004
Cl 2i 0.457 0.322 0.366
Cl 2i 0.306 0.764 0.180
Cl 2i 0.337 0.444 0.646
Cl 2i 0.150 0.959 0.414
Cl 2i 0.368 0.747 0.457
Cl 2i 0.143 0.538 0.470
Al has 6 Cl at 2.28–2.36 Å; Bi has 6 Cl at 2.53–2.96 Å.

The lowest states of the two searches for Al3Bi5Cl24, in the potential:
group  atoms  Å³/atom  meV/atom
P1        64    28.40       0.0
P-1       64    28.16       0.5
P-1       64    28.42       1.5
P-1       64    28.11       2.0
P1        32    28.67       3.1
P1        32    28.66       3.1
P1        64    27.96       3.2
P1        32    28.54       3.6
P-1       64    27.29       5.9
P1        32    28.20       6.2
P-1       64    27.81       6.4
P1        32    28.34       6.5

The lowest of them:
P1; a 9.481, b 10.210, c 19.175, α 96.3, β 97.3, γ 95.8
Al 0.976 0.523 0.304
Al 0.003 0.479 0.692
Al 0.547 0.227 0.937
Al 0.907 0.029 0.797
Al 0.070 0.978 0.187
Al 0.449 0.786 0.059
Bi 0.578 0.753 0.468
Bi 0.049 0.168 0.587
Bi 0.461 0.594 0.663
Bi 0.455 0.167 0.518
Bi 0.564 0.373 0.343
Bi 0.976 0.883 0.394
Bi 0.008 0.616 0.090
Bi 0.507 0.158 0.146
Bi 0.478 0.860 0.843
Bi 0.986 0.386 0.901
Cl 0.630 0.038 0.580
Cl 0.697 0.690 0.639
Cl 0.728 0.564 0.462
Cl 0.821 0.655 0.279
Cl 0.718 0.919 0.377
Cl 0.874 0.341 0.329
Cl 0.861 0.380 0.602
Cl 0.534 0.358 0.652
Cl 0.375 0.630 0.520
Cl 0.007 0.978 0.706
Cl 0.445 0.873 0.710
Cl 0.947 0.858 0.521
Cl 0.331 0.319 0.387
Cl 0.363 0.956 0.431
Cl 0.133 0.320 0.720
Cl 0.200 0.360 0.554
Cl 0.127 0.645 0.667
Cl 0.271 0.053 0.606
Cl 0.458 0.648 0.348
Cl 0.106 0.624 0.398
Cl 0.931 0.020 0.264
Cl 0.668 0.233 0.449
Cl 0.041 0.130 0.441
Cl 0.537 0.124 0.282
Cl 0.758 0.553 0.097
Cl 0.760 0.225 0.146
Cl 0.682 0.083 0.967
Cl 0.767 0.175 0.777
Cl 0.660 0.404 0.916
Cl 0.809 0.854 0.830
Cl 0.940 0.882 0.090
Cl 0.590 0.887 0.151
Cl 0.419 0.278 0.019
Cl 0.099 0.484 0.220
Cl 0.477 0.399 0.203
Cl 0.031 0.363 0.037
Cl 0.226 0.796 0.847
Cl 0.234 0.459 0.895
Cl 0.203 0.837 0.223
Cl 0.307 0.927 0.030
Cl 0.180 0.158 0.167
Cl 0.339 0.610 0.085
Cl 0.407 0.132 0.843
Cl 0.062 0.125 0.887
Cl 0.890 0.527 0.779
Cl 0.570 0.736 0.975
Cl 0.966 0.640 0.956
Cl 0.517 0.606 0.802
Al has 4 Cl at 2.10–2.20 Å; Bi has 3 to 5 Cl at 2.41–2.99 Å (and, on one site, the next at 2.92).

The lowest states of the two searches for AlBi4Cl15, in the potential:
group  atoms  Å³/atom  meV/atom
P1        40    27.45       0.0
P-1       40    27.43       1.2
P-1       40    28.15       4.3
P1        40    27.39       5.3
P-1       40    28.12       6.0
P-1       40    28.12       6.0
P1        40    27.51       6.3
P1        40    27.40       6.6
P-1       40    28.14       6.7
P-1       40    28.42       6.8
P1        40    27.64       7.0
P-1       40    27.98       7.0

The lowest of them:
P1; a 10.864, b 11.384, c 11.557, α 100.5, β 114.6, γ 112.4
Al 0.545 0.171 0.926
Al 0.059 0.425 0.273
Bi 0.357 0.157 0.543
Bi 0.854 0.029 0.886
Bi 0.158 0.920 0.137
Bi 0.603 0.909 0.479
Bi 0.990 0.690 0.712
Bi 0.412 0.700 0.062
Bi 0.739 0.574 0.297
Bi 0.245 0.450 0.667
Cl 0.503 0.936 0.635
Cl 0.676 0.298 0.858
Cl 0.114 0.153 0.517
Cl 0.485 0.442 0.687
Cl 0.880 0.113 0.675
Cl 0.306 0.041 0.751
Cl 0.291 0.734 0.218
Cl 0.547 0.090 0.416
Cl 0.920 0.960 0.102
Cl 0.312 0.221 0.337
Cl 0.664 0.918 0.246
Cl 0.148 0.893 0.359
Cl 0.059 0.516 0.791
Cl 0.313 0.871 0.989
Cl 0.724 0.786 0.712
Cl 0.118 0.047 0.942
Cl 0.451 0.706 0.837
Cl 0.936 0.685 0.956
Cl 0.926 0.294 0.338
Cl 0.096 0.657 0.562
Cl 0.481 0.556 0.253
Cl 0.877 0.812 0.492
Cl 0.297 0.555 0.449
Cl 0.721 0.486 0.532
Cl 0.652 0.053 0.994
Cl 0.952 0.542 0.203
Cl 0.291 0.385 0.869
Cl 0.693 0.651 0.103
Cl 0.071 0.325 0.104
Cl 0.533 0.272 0.094
Al has 4 Cl at 2.12–2.16 Å; Bi has 3 to 6 Cl at 2.48–3.02 Å (and, on one site, the next at 3.00).

The lowest of them:
C2/m; a 23.612, b 10.337, c 12.245, α 90.0, β 118.4, γ 90.0
Al 8j 0.216 0.166 0.363
Al 8j 0.147 0.665 0.090
Al 8j 0.078 0.165 0.819
Bi 4h 0.000 0.689 0.500
Cl 4i 0.387 0.500 0.262
Cl 4i 0.319 0.500 0.558
Cl 8j 0.247 0.679 0.265
Cl 8j 0.475 0.661 0.654
Cl 4i 0.316 0.000 0.988
Cl 4i 0.253 0.000 0.285
Cl 8j 0.178 0.181 0.992
Cl 8j 0.390 0.185 0.281
Cl 4i 0.111 0.500 0.169
Cl 4i 0.050 0.500 0.425
Cl 8j 0.452 0.178 0.084
Cl 8j 0.185 0.681 0.463
Cl 4i 0.048 0.000 0.910
Cl 8j 0.383 0.680 0.811
Al has 6 Cl at 2.30–2.33 Å; Bi has 6 Cl at 2.67–2.72 Å.
